# Charges and bonding: Fr3Pd5, polymorph S128

Calculated with VASP (r²SCAN+rVV10 and r²SCAN).

Fr3Pd5 is treated as an alloy, with no charges.

Charges and bonding of Fr3Pd5 in polymorph S128
Structure: S128 (P1), 16 atoms
Method: Bader basins of the density in r²SCAN with rVV10, by critic2

Bader charges (e) and basin volumes (Å³), as each element's mean (± is the change with lighter settings, and at least 0.01)
Fr: +0.59 ± 0.01, volume 55.2, sites from +0.58 to +0.60
Pd: -0.35 ± 0.01, volume 22.9, sites from -0.37 to -0.33

Hirshfeld charges (e), as each element's mean
Fr +0.12, Pd -0.07

Least density on the line between neighbours (e/Å³), as a mean, with their mean distance and the ELF there
Pd–Pd: 0.36 at 2.65 Å, ELF 0.22
Fr–Pd: 0.10 at 3.59 Å, ELF 0.08
Fr–Fr: 0.02 at 4.55 Å, ELF 0.02

Range of the smooth density's electrostatic energy at the nuclei, among each element's sites (eV; not core levels: no exchange, correlation or one-centre terms)
Fr 0.07, Pd 0.06

Wall time and hardware
Rough PBE steps, only to start the orbitals (for the charges), in VASP at 600 eV, 16 atoms of S128 (P1), 43 k-points, 132 bands: 567 s on 16 CPU cores (AMD EPYC)
r²SCAN+rVV10, self-consistent (for the charges), in VASP at 600 eV, 16 atoms of S128 (P1), 43 k-points, 132 bands: 986 s on 16 CPU cores (AMD EPYC)
r²SCAN+rVV10, ELF of converged orbitals (for the charges), in VASP at 600 eV, 16 atoms of S128 (P1), 43 k-points, 132 bands: 20 s on 16 CPU cores (AMD EPYC)
Rough PBE steps, only to start the orbitals (for the charges' error bars), in VASP at 500 eV, 16 atoms of S128 (P1), 16 k-points, 132 bands: 92 s on 16 CPU cores (AMD EPYC)
r²SCAN, self-consistent (for the charges' error bars), in VASP at 500 eV, 16 atoms of S128 (P1), 16 k-points, 132 bands: 193 s on 16 CPU cores (AMD EPYC)
Bader basins in critic2, 16 atoms of S128 (P1), grid 72×144×192: 6.7 s with 16 CPU threads (AMD EPYC)
Hirshfeld charges in critic2, 16 atoms of S128 (P1), grid 72×144×192: 20.5 s with 16 CPU threads (AMD EPYC)
